# Powder patterns and thermal motion: AgB3PbF12, polymorph S13

DFT here is VASP in r²SCAN+rVV10.

The nominal charges in AgB3PbF12 are Ag +1, B +3, Pb +2 and F -1.

Conventional cell of polymorph S13 at 300 K, from DFT's static cell and the learned potential's expansion by zero-point and thermal motion together
| Space group | a (Å) | b | c | α (°) | β | γ |
| --- | --- | --- | --- | --- | --- | --- |
| P1 | 4.542 | 9.506 | 10.536 | 83.0 | 86.9 | 78.7 |

Its highest X-ray peaks from 2θ = 3.1° to 70°, simulated for a wavelength of 1.5406 Å and lines 0.12° wide, each given by the reflection that adds the most at its top, and how far the learned potential's own cell would shift that
| h k l | d (Å) | 2θ (°) | Peak's height (highest = 100) | Shift in 2θ (°) |
| --- | --- | --- | --- | --- |
| 0 1 1 | 7.359 | 12.02 | 63 | −0.18 |
| 0 1 −1 | 6.573 | 13.46 | 57 | −0.18 |
| 0 1 2 | 4.790 | 18.51 | 100 | −0.22 |
| 0 1 −2 | 4.346 | 20.42 | 96 | −0.23 |
| 1 0 1 | 4.143 | 21.43 | 57 | −0.25 |
| 1 2 2 | 3.113 | 28.65 | 53 | −0.22 |

Mean square displacements in S13 at 300 K, in the learned potential (Å²)
| B | F | Ag | Pb |
| --- | --- | --- | --- |
| 0.0227 | 0.0419 | 0.0509 | 0.0207 |

Limits and warnings
Texture, absorption, anomalous scattering and diffuse scattering are left out.
Neutrons are strongly absorbed by natural B, and that absorption is left out.
With the force constants interpolated between the supercell's own wave vectors, S13 has imaginary modes down to 0.27i THz, which are left out of any sum that meets them. At q = (−1/13, −1/13, −1/13) in the conventional cell's reciprocal axes, interpolation gives 0.27i THz, and a supercell that holds that wave vector gives 0.25 THz. So that mode is an artefact of the interpolation.
In S13 57% of the rms force at 300 K isn't harmonic, so its values at that temperature and above are rough.
For Ag in S13 50% of the rms force isn't harmonic at 100 K, so that element's motion is rough from there.
No separate long-range electric term is added to the phonons, so the splitting of longitudinal from transverse optical modes is missing at Γ and rough near it.
